# A search for the first reaction for F1-1: Si4SnPbO12

Its self-consistent runs, the preliminary ones and those for corrections included. Energies and band edges depend on the cutoff and k-points, and different programs and functionals share no zero
| Program | Functional | Cutoff (eV) | Cell | Å³/atom | k-points | Energy (eV) | Pressure (GPa) | Largest force (eV/Å) |
| --- | --- | --- | --- | --- | --- | --- | --- | --- |
| VASP | r2scan+rvv10 (spin) | 500 | Pb4O8 | 13.766 | 12 | −280.52126 |  | 0.0441 |
| VASP | r2scan+rvv10 | 600 | Pb4O8 | 13.588 | 16 | −280.52996 | −0.017 | 0.0040 |
| VASP | r2scan+rvv10 | 600 | Pb4O8 | 13.588 | 63 | −280.52738 | −0.116 | 0.0038 |
| VASP | r2scan+rvv10 (spin) | 500 | Si3O6 | 12.652 | 13 | −88.07432 |  | 0.0494 |
| VASP | r2scan+rvv10 | 600 | Si3O6 | 12.206 | 7 | −88.09408 | −0.076 | 0.0245 |
| VASP | r2scan+rvv10 | 600 | Si3O6 | 12.206 | 27 | −88.09413 | −0.072 | 0.0242 |
| VASP | r2scan+rvv10 (spin) | 500 | Sn2O4 | 12.091 | 15 | −83.33456 |  | 0.0493 |
| VASP | r2scan+rvv10 | 600 | Sn2O4 | 12.034 | 12 | −83.33603 | −0.226 | 0.0032 |
| VASP | r2scan+rvv10 | 600 | Sn2O4 | 12.034 | 42 | −83.34061 | −0.148 | 0.0051 |
| VASP | r2scan+rvv10 | 600 | O1H2 | 650.000 | 1 | −15.06425 | −0.002 | 0.0013 |
| VASP | r2scan+rvv10 | 600 | O1H2 | 650.000 | 1 | −15.06427 | −0.002 | 0.0012 |
| VASP | r2scan+rvv10 (spin) | 500 | H24O12 | 7.553 | 6 | −189.25167 |  | 0.1471 |
| VASP | r2scan+rvv10 | 600 | H24O12 | 7.623 | 6 | −189.36414 | 0.038 | 0.0126 |
| VASP | r2scan+rvv10 | 600 | H24O12 | 7.623 | 16 | −189.36403 | −0.232 | 0.0126 |
| VASP | r2scan+rvv10 (spin) | 500 | H24O12 | 7.799 | 6 | −189.14530 |  | 0.1302 |
| VASP | r2scan+rvv10 | 600 | H24O12 | 7.701 | 6 | −189.29033 | 0.054 | 0.0072 |
| VASP | r2scan+rvv10 | 600 | H24O12 | 7.701 | 18 | −189.29000 | −0.189 | 0.0077 |
| VASP | r2scan+rvv10 (spin) | 500 | H8O4 | 6.227 | 12 | −63.04217 |  | 0.1829 |
| VASP | r2scan+rvv10 | 600 | H8O4 | 6.064 | 12 | −63.09340 | 0.126 | 0.0226 |
| VASP | r2scan+rvv10 | 600 | H8O4 | 6.064 | 40 | −63.09294 | −0.169 | 0.0225 |
| VASP | r2scan+rvv10 (spin) | 500 | Si4H4O10 | 12.415 | 9 | −148.35507 |  | 0.1113 |
| VASP | r2scan+rvv10 | 600 | Si4H4O10 | 12.088 | 7 | −148.42636 | −0.020 | 0.0044 |
| VASP | r2scan+rvv10 | 600 | Si4H4O10 | 12.088 | 31 | −148.42720 | −0.042 | 0.0064 |
| VASP | r2scan+rvv10 (spin) | 500 | O4Pb1Sn1 | 13.121 | 16 | −111.67581 |  | 0.0698 |
| VASP | r2scan+rvv10 | 600 | O4Pb1Sn1 | 12.973 | 16 | −111.68195 | 0.070 | 0.0072 |
| VASP | r2scan+rvv10 | 600 | O4Pb1Sn1 | 12.973 | 52 | −111.69063 | 0.203 | 0.0173 |
